# A search for the first reaction for F1-1: BaMgZnCd2O5

Its self-consistent runs, the preliminary ones and those for corrections included. Energies and band edges depend on the cutoff and k-points, and different programs and functionals share no zero
| Program | Functional | Cutoff (eV) | Cell | Å³/atom | k-points | Energy (eV) | Pressure (GPa) | Largest force (eV/Å) |
| --- | --- | --- | --- | --- | --- | --- | --- | --- |
| VASP | r2scan+rvv10 (spin) | 500 | Cd1O1 | 13.003 | 16 | −28.12849 |  | 0.0000 |
| VASP | r2scan+rvv10 | 600 | Cd1O1 | 12.897 | 35 | −28.12960 | −0.056 | 0.0000 |
| VASP | r2scan+rvv10 (spin) | 500 | Cd1O1 | 12.897 | 29 | −28.13166 |  | 0.0000 |
| VASP | r2scan+rvv10 | 500 | Cd1O1 | 12.897 | 29 | −28.13166 |  | 0.0000 |
| VASP | r2scan+rvv10 | 600 | Cd1O1 | 12.897 | 145 | −28.12978 | −0.031 | 0.0000 |
| VASP | r2scan+rvv10 (spin) | 500 | Mg1O1 | 9.263 | 16 | −15.89598 |  | 0.0000 |
| VASP | r2scan+rvv10 | 600 | Mg1O1 | 9.173 | 16 | −15.89379 | 0.041 | 0.0000 |
| VASP | r2scan+rvv10 | 600 | Mg1O1 | 9.173 | 47 | −15.89402 | 0.042 | 0.0000 |
| VASP | r2scan+rvv10 (spin) | 500 | Ba3Zn3O6 | 16.781 | 7 | −169.81212 |  | 0.0660 |
| VASP | r2scan+rvv10 | 600 | Ba3Zn3O6 | 16.633 | 6 | −169.81288 | −0.020 | 0.0132 |
| VASP | r2scan+rvv10 | 600 | Ba3Zn3O6 | 16.633 | 19 | −169.81698 | −0.026 | 0.0138 |
| VASP | r2scan+rvv10 | 600 | O1H2 | 650.000 | 1 | −15.06425 | −0.002 | 0.0013 |
| VASP | r2scan+rvv10 | 600 | O1H2 | 650.000 | 1 | −15.06426 | −0.002 | 0.0012 |
| VASP | r2scan+rvv10 (spin) | 500 | H24O12 | 7.553 | 6 | −189.25167 |  | 0.1471 |
| VASP | r2scan+rvv10 | 600 | H24O12 | 7.623 | 6 | −189.36404 | 0.038 | 0.0118 |
| VASP | r2scan+rvv10 | 600 | H24O12 | 7.623 | 16 | −189.36341 | −0.243 | 0.0126 |
| VASP | r2scan+rvv10 (spin) | 500 | H24O12 | 7.799 | 6 | −189.14530 |  | 0.1302 |
| VASP | r2scan+rvv10 | 600 | H24O12 | 7.701 | 6 | −189.29032 | 0.011 | 0.0062 |
| VASP | r2scan+rvv10 | 600 | H24O12 | 7.701 | 18 | −189.29003 | −0.193 | 0.0065 |
| VASP | r2scan+rvv10 (spin) | 500 | H8O4 | 6.227 | 12 | −63.04217 |  | 0.1829 |
| VASP | r2scan+rvv10 | 600 | H8O4 | 6.064 | 12 | −63.09340 | 0.126 | 0.0226 |
| VASP | r2scan+rvv10 | 600 | H8O4 | 6.064 | 40 | −63.09294 | −0.169 | 0.0225 |
| VASP | r2scan+rvv10 (spin) | 500 | Zn2O2 | 11.788 | 21 | −35.15906 |  | 0.0176 |
| VASP | r2scan+rvv10 | 600 | Zn2O2 | 11.757 | 10 | −35.15202 | −0.087 | 0.0009 |
| VASP | r2scan+rvv10 | 600 | Zn2O2 | 11.757 | 48 | −35.15797 | −0.015 | 0.0007 |
| VASP | r2scan+rvv10 (spin) | 500 | Ba8H16O16 | 12.642 | 6 | −444.67482 |  | 0.2156 |
| VASP | r2scan+rvv10 | 600 | Ba8H16O16 | 12.150 | 5 | −444.95022 | 0.039 | 0.0319 |
| VASP | r2scan+rvv10 | 600 | Ba8H16O16 | 12.150 | 20 | −444.95213 | −0.038 | 0.0313 |
| VASP | r2scan+rvv10 (spin) | 500 | Mg31Zn1O32 | 9.289 | 4 | −510.14192 |  | 0.0697 |
| VASP | r2scan+rvv10 | 600 | Mg31Zn1O32 | 9.190 | 4 | −510.17257 | 0.064 | 0.0024 |
| VASP | r2scan+rvv10 | 600 | Mg31Zn1O32 | 9.190 | 6 | −510.17425 | 0.020 | 0.0025 |
| VASP | r2scan+rvv10 (spin) | 500 | Ba1Zn2O3 | 13.261 | 18 | −74.16873 |  | 0.0431 |
| VASP | r2scan+rvv10 | 600 | Ba1Zn2O3 | 13.163 | 15 | −74.16369 | −0.024 | 0.0113 |
| VASP | r2scan+rvv10 | 600 | Ba1Zn2O3 | 13.163 | 48 | −74.16562 | −0.027 | 0.0098 |
| VASP | r2scan+rvv10 (spin) | 500 | Ba8Zn4O12 | 17.399 | 6 | −382.39404 |  | 0.0990 |
| VASP | r2scan+rvv10 | 600 | Ba8Zn4O12 | 17.186 | 6 | −382.40817 | −0.005 | 0.0104 |
| VASP | r2scan+rvv10 | 600 | Ba8Zn4O12 | 17.186 | 22 | −382.41396 | −0.021 | 0.0098 |
| VASP | r2scan+rvv10 (spin) | 500 | Mg15Zn1O16 | 9.302 | 6 | −255.84457 |  | 0.0774 |
| VASP | r2scan+rvv10 | 600 | Mg15Zn1O16 | 9.207 | 6 | −255.85783 | 0.028 | 0.0019 |
| VASP | r2scan+rvv10 | 600 | Mg15Zn1O16 | 9.207 | 15 | −255.85913 | −0.015 | 0.0025 |
| VASP | r2scan+rvv10 (spin) | 500 | Ba4Zn4O8 | 15.493 | 10 | −226.51123 |  | 0.1098 |
| VASP | r2scan+rvv10 | 600 | Ba4Zn4O8 | 15.328 | 6 | −226.50953 | 0.007 | 0.0046 |
| VASP | r2scan+rvv10 | 600 | Ba4Zn4O8 | 15.328 | 24 | −226.52788 | 0.009 | 0.0069 |
| VASP | r2scan+rvv10 (spin) | 500 | Mg10Zn1O11 | 9.310 | 19 | −176.39917 |  | 0.0696 |
| VASP | r2scan+rvv10 | 600 | Mg10Zn1O11 | 9.219 | 10 | −176.39339 | 0.024 | 0.0026 |
| VASP | r2scan+rvv10 | 600 | Mg10Zn1O11 | 9.219 | 50 | −176.39544 | −0.009 | 0.0026 |
